# A search for the whole electrode reaction for F1-79: BaSrV3PbO9

Its self-consistent runs, the preliminary ones and those for corrections included. Energies and band edges depend on the cutoff and k-points, and different programs and functionals share no zero
| Program | Functional | Cutoff (eV) | Cell | Å³/atom | k-points | Energy (eV) | Pressure (GPa) | Largest force (eV/Å) |
| --- | --- | --- | --- | --- | --- | --- | --- | --- |
| VASP | r2scan+rvv10 (spin) | 500 | V6O10 | 10.182 | 12 | −196.06986 |  | 0.2201 |
| VASP | r2scan+rvv10 (spin) | 600 | V6O10 | 10.033 | 21 | −196.24395 | 0.038 | 0.0096 |
| VASP | r2scan+rvv10 | 500 | V6O10 | 10.033 | 31 | −192.45353 |  | 0.8289 |
| VASP | r2scan+rvv10 (spin) | 500 | V6O10 | 10.033 | 31 | −196.14934 |  | 0.0193 |
| VASP | r2scan+rvv10 (spin) | 500 | V6O10 | 10.033 | 31 | −195.53277 |  | 0.4545 |
| VASP | r2scan+rvv10 (spin) | 500 | V6O10 | 10.033 | 31 | −195.33160 |  | 0.2620 |
| VASP | r2scan+rvv10 (spin) | 500 | V6O10 | 10.033 | 31 | −195.69937 |  | 0.7804 |
| VASP | r2scan+rvv10 (spin) | 500 | V12O20 | 10.033 | 31 | −391.61152 |  | 0.6937 |
| VASP | r2scan+rvv10 (spin) | 500 | V6O10 | 10.033 | 39 | −196.15126 |  | 0.0224 |
| VASP | r2scan+rvv10 (spin) | 500 | V12O20 | 10.033 | 18 | −391.33540 |  | 0.1558 |
| VASP | r2scan+rvv10 (spin) | 600 | V12O20 | 10.060 | 10 | −392.02481 | −0.016 | 0.0286 |
| VASP | r2scan+rvv10 (spin) | 600 | V12O20 | 10.060 | 82 | −392.02475 | 0.001 | 0.0291 |
| VASP | r2scan+rvv10 (spin) | 600 | V6O10 | 10.033 | 93 | −196.24256 | 0.086 | 0.0223 |
| VASP | r2scan+rvv10 (spin) | 500 | Ba3V2O8 | 15.917 | 5 | −201.36574 |  | 0.3913 |
| VASP | r2scan+rvv10 | 600 | Ba3V2O8 | 15.649 | 5 | −201.43694 | −0.060 | 0.0127 |
| VASP | r2scan+rvv10 | 600 | Ba3V2O8 | 15.649 | 16 | −201.43717 | −0.049 | 0.0136 |
| VASP | r2scan+rvv10 (spin) | 500 | V2Pb3O8 | 15.225 | 12 | −271.84943 |  | 0.3354 |
| VASP | r2scan+rvv10 | 600 | V2Pb3O8 | 14.786 | 8 | −271.92970 | −0.034 | 0.0064 |
| VASP | r2scan+rvv10 | 600 | V2Pb3O8 | 14.786 | 37 | −271.92778 | −0.035 | 0.0072 |
| VASP | r2scan+rvv10 (spin) | 500 | Sr3V2O8 | 14.148 | 7 | −177.67875 |  | 0.4147 |
| VASP | r2scan+rvv10 | 600 | Sr3V2O8 | 13.859 | 5 | −177.75189 | −0.028 | 0.0281 |
| VASP | r2scan+rvv10 | 600 | Sr3V2O8 | 13.859 | 20 | −177.75164 | −0.051 | 0.0297 |
| VASP | r2scan+rvv10 (spin) | 500 | O22V12Ba2 | 10.748 | 8 | −473.56283 |  | 0.3233 |
| VASP | r2scan+rvv10 (spin) | 600 | O22V12Ba2 | 10.634 | 8 | −473.81120 | −0.112 | 0.0320 |
| VASP | r2scan+rvv10 | 500 | O22V12Ba2 | 10.634 | 10 | −466.65548 |  | 1.3145 |
| VASP | r2scan+rvv10 (spin) | 500 | O22V12Ba2 | 10.634 | 10 | −473.61822 |  | 0.0394 |
| VASP | r2scan+rvv10 (spin) | 500 | O22V12Ba2 | 10.634 | 10 | −472.14618 |  | 0.5922 |
| VASP | r2scan+rvv10 (spin) | 500 | O22V12Ba2 | 10.634 | 10 | −473.13135 |  | 0.3203 |
| VASP | r2scan+rvv10 (spin) | 500 | O22V12Ba2 | 10.634 | 10 | −471.90135 |  | 0.4005 |
| VASP | r2scan+rvv10 (spin) | 500 | O22V12Ba2 | 10.634 | 10 | −473.27212 |  | 0.6975 |
| VASP | r2scan+rvv10 (spin) | 500 | O22V12Ba2 | 10.634 | 18 | −473.22881 |  | 0.5338 |
| VASP | r2scan+rvv10 (spin) | 600 | O22V12Ba2 | 10.634 | 16 | −473.80839 | −0.024 | 0.0440 |
| VASP | r2scan+rvv10 (spin) | 500 | V4Pb6O16 | 15.502 | 8 | −543.63803 |  | 0.3884 |
| VASP | r2scan+rvv10 | 600 | V4Pb6O16 | 15.112 | 6 | −543.79064 | −0.013 | 0.0217 |
| VASP | r2scan+rvv10 | 600 | V4Pb6O16 | 15.112 | 22 | −543.79051 | −0.052 | 0.0232 |
| VASP | r2scan+rvv10 (spin) | 500 | Sr1V1O3 | 11.276 | 10 | −68.23740 |  | 0.0000 |
| VASP | r2scan+rvv10 (spin) | 600 | Sr1V1O3 | 11.243 | 14 | −68.24264 | −0.037 | 0.0000 |
| VASP | r2scan+rvv10 | 500 | Sr1V1O3 | 11.243 | 19 | −68.16567 |  | 0.0000 |
| VASP | r2scan+rvv10 (spin) | 500 | Sr1V1O3 | 11.243 | 19 | −68.22754 |  | 0.0000 |
| VASP | r2scan+rvv10 (spin) | 500 | Sr2V2O6 | 11.243 | 11 | −136.33177 |  | 0.0000 |
| VASP | r2scan+rvv10 (spin) | 500 | Sr2V2O6 | 11.243 | 24 | −136.42579 |  | 0.0000 |
| VASP | r2scan+rvv10 (spin) | 600 | Sr1V1O3 | 11.243 | 44 | −68.24290 | −0.013 | 0.0000 |
| VASP | r2scan+rvv10 (spin) | 500 | Ba6V8Pb2O28 | 16.787 | 5 | −689.26571 |  | 0.5474 |
| VASP | r2scan+rvv10 | 600 | Ba6V8Pb2O28 | 15.730 | 5 | −689.97032 | −0.018 | 0.0164 |
| VASP | r2scan+rvv10 | 600 | Ba6V8Pb2O28 | 15.730 | 18 | −689.96940 | −0.032 | 0.0159 |
| VASP | r2scan+rvv10 (spin) | 500 | Li2O1 | 7.961 | 16 | −19.90133 |  | 0.0000 |
| VASP | r2scan+rvv10 | 600 | Li2O1 | 7.968 | 10 | −19.90801 | 0.002 | 0.0000 |
| VASP | r2scan+rvv10 | 600 | Li2O1 | 7.968 | 35 | −19.90823 | 0.003 | 0.0000 |
| VASP | r2scan+rvv10 (spin) | 500 | Ba4Sr4Pb4 | 42.109 | 6 | −418.91303 |  | 0.0530 |
| VASP | r2scan+rvv10 | 600 | Ba4Sr4Pb4 | 41.571 | 6 | −418.94814 | −0.014 | 0.0035 |
| VASP | r2scan+rvv10 | 600 | Ba4Sr4Pb4 | 41.571 | 16 | −418.99936 | −0.015 | 0.0118 |
| VASP | r2scan+rvv10 (spin) | 500 | V1 | 13.264 | 20 | −15.78391 |  | 0.0000 |
| VASP | r2scan+rvv10 (spin) | 600 | V1 | 13.171 | 56 | −15.80144 | 0.164 | 0.0000 |
| VASP | r2scan+rvv10 (spin) | 600 | V1 | 13.171 | 56 | −15.80144 | 0.167 | 0.0000 |
| VASP | r2scan+rvv10 (spin) | 500 | V1 | 13.171 | 120 | −15.79178 |  | 0.0000 |
| VASP | r2scan+rvv10 | 500 | V1 | 13.171 | 120 | −15.79178 |  | 0.0000 |
| VASP | r2scan+rvv10 (spin) | 500 | V2 | 13.171 | 70 | −31.56996 |  | 0.0000 |
| VASP | r2scan+rvv10 | 500 | V1 | 13.171 | 125 | −15.78617 |  | 0.0000 |
| VASP | r2scan+rvv10 (spin) | 500 | V2 | 13.171 | 333 | −31.57488 |  | 0.0000 |
| VASP | r2scan+rvv10 | 500 | V1 | 13.171 | 145 | −15.78752 |  | 0.0000 |
| VASP | r2scan+rvv10 | 600 | V1 | 13.171 | 286 | −15.80211 | −0.008 | 0.0000 |
